# HSE06 under pressure for S11: Lu3B8Sb5O24

Its self-consistent runs, the preliminary ones and those for corrections included. Energies and band edges depend on the cutoff and k-points, and different programs and functionals share no zero. A gap that is reported also takes in k-points off these meshes
| Program | Functional | Cutoff (eV) | Cell | Å³/atom | k-points | Energy (eV) | Band edges on its mesh (eV) | Pressure (GPa) | Largest force (eV/Å) |
| --- | --- | --- | --- | --- | --- | --- | --- | --- | --- |
| Our DFT code | r2scan+rvv10 | 500 | Lu3Sb5B8O24 | 11.926 | 42 | −91634.55217 | 7.5318 11.6531 | −0.279 | 0.0015 |
| Our DFT code | r2scan+rvv10 | 500 | Lu3Sb5B8O24 | 12.046 | 42 | −91634.53207 | 7.3434 11.4664 | −0.789 | 0.0005 |
| Our DFT code | r2scan+rvv10 | 500 | Lu3Sb5B8O24 | 12.046 | 42 | −91634.52939 | 7.3433 11.5226 | −0.896 | 0.0023 |
| Our DFT code | r2scan+rvv10 | 500 | Lu3Sb5B8O24 | 12.046 | 42 | −91634.52382 | 7.3643 11.4756 | −1.072 | 0.0014 |
| Our DFT code | r2scan+rvv10 | 500 | Lu3Sb5B8O24 | 11.926 | 42 | −91634.53057 | 7.5277 11.6365 | −0.297 | 0.0021 |
| Our DFT code | r2scan+rvv10 | 500 | Lu3Sb5B8O24 | 11.926 | 42 | −91634.53657 | 7.5272 11.6645 | −0.310 | 0.0021 |
| Our DFT code | r2scan+rvv10 | 500 | Lu3Sb5B8O24 | 11.926 | 42 | −91634.53959 | 7.5131 11.6386 | −0.217 | 0.0014 |
| Our DFT code | r2scan+rvv10 | 500 | Lu3Sb5B8O24 | 11.690 | 42 | −91634.52930 | 7.9125 11.9812 | 1.049 | 0.0016 |
| Our DFT code | r2scan+rvv10 | 500 | Lu3Sb5B8O24 | 12.167 | 42 | −91634.50281 | 7.1593 11.3325 | −1.357 | 0.0009 |
| Our DFT code | r2scan+rvv10 | 500 | Lu3Sb5B8O24 | 11.690 | 42 | −91634.52948 | 7.9117 11.9799 | 1.054 | 0.0009 |
| Our DFT code | r2scan+rvv10 | 500 | Lu3Sb5B8O24 | 12.167 | 42 | −91634.50267 | 7.1599 11.3340 | −1.368 | 0.0009 |
| Our DFT code | hse06 | 500 | Lu3Sb5B8O24 | 11.926 | 7 | −91533.67558 | 6.9983 11.9831 |  |  |
| Our DFT code | r2scan+rvv10 | 500 | Lu3Sb5B8O24 | 11.690 | 14 | −91634.52952 | 7.9176 11.9936 |  |  |
| Our DFT code | r2scan+rvv10 | 500 | Lu3Sb5B8O24 | 11.926 | 14 | −91634.55214 | 7.5345 11.6645 |  |  |
| Our DFT code | r2scan+rvv10 | 500 | Lu3Sb5B8O24 | 12.167 | 14 | −91634.50271 | 7.1591 11.3420 |  |  |
| Our DFT code | hse06 | 500 | Lu3Sb5B8O24 | 11.690 | 7 | −91533.51782 | 7.3737 12.3036 |  |  |
| Our DFT code | hse06 | 500 | Lu3Sb5B8O24 | 11.926 | 7 | −91533.68276 | 6.9882 11.9825 |  |  |
| Our DFT code | hse06 | 500 | Lu3Sb5B8O24 | 12.167 | 7 | −91533.77811 | 6.6148 11.6700 |  |  |
